# Thermal conductivity of the lattice: Sn2B2OF8, polymorph S1

The DFT runs are in VASP (r²SCAN+rVV10).

The nominal charges in Sn2B2OF8 are Sn +2, B +3, O -2 and F -1.

Thermal conductivity of the lattice of polymorph S1, from three-phonon and isotope scattering in the learned potential (phono3py, relaxation times, with the terms between branches)
| T (K) | Mean over directions (W/(m K)) | Share from coherence between branches |
| --- | --- | --- |
| 100 | 1.63 | 4% |
| 200 | 0.954 | 16% |
| 300 | 0.773 | 28% |
| 600 | 0.661 | 54% |
| 900 | 0.660 | 68% |

At 300 K, in W/(m K)
| Mean | Error bar | Along a | Along b | Along c | Mean with 30 nm grains |
| --- | --- | --- | --- | --- | --- |
| 0.77 | ±0.13 | 0.796 | 0.912 | 0.690 | 0.650 |

Sources of the error bar of S1, added in quadrature
| Source | Arithmetic | Change (W/(m K)) |
| --- | --- | --- |
| Mesh, carried on to an endless one | (0.773 − 0.738)/(∛(640/288) − 1) | 0.115 |
| Range of the constants | 0.800 − 0.738 | 0.062 |
| The potential against DFT, in the particle part | 0.555 × (1.04²/1.03^3.5 − 1) | −0.014 |
| The potential against DFT, in the coherence | 0.218 × (1/√1.03 − 1) | −0.003 |

Diffusivity κ/C and effusivity √(κC) of S1, from the mean conductivity and the harmonic heat capacity
| T (K) | κ (W/(m K)) | C (MJ/(m³ K)) | Diffusivity (mm²/s) | Effusivity (W √s/(m² K)) |
| --- | --- | --- | --- | --- |
| 100 | 1.63 | 1.20 | 1.36 | 1400 |
| 300 | 0.773 | 2.24 | 0.346 | 1320 |
| 600 | 0.661 | 2.76 | 0.239 | 1350 |

The modes of S1 at 300 K, with medians weighted by the heat carried as particles
| Median frequency (THz) | Speed (km/s) | Lifetime (ps) | Mean free path (nm) |
| --- | --- | --- | --- |
| 1.0 | 1.73 | 3.3 | 5.4 |

Anharmonicity of S1
| T (K) | Width ÷ frequency, capped at 100%, mean by heat capacity | Heat capacity in overdamped modes | Anharmonic share of the rms force |
| --- | --- | --- | --- |
| 100 | 1.8% | 0.0% | 23% |
| 300 | 4.6% | 0.0% | 29% |
| 600 | 8.3% | 0.0% | 44% |

The potential's forces over r²SCAN+rVV10's, in a shaken cell of S1
| Part | Ratio | Rms miss |
| --- | --- | --- |
| Harmonic | 1.03 | 4% |
| Anharmonic | 1.04 | 5% |

Limits and warnings
The bar is the mean's alone, and covers the mesh and the range of the third-order constants, and the potential's difference from DFT. It doesn't cover the harmonic supercell's size, four-phonon scattering, the shift of frequencies with temperature or defects, which may matter more.
The formula for the coherence counts beating within one layer, chain or molecular unit as flow, even where no force joins that unit to the next. So it can overstate the conductivity across weak bonds, and with it the mean, which the bar doesn't cover.
With the force constants interpolated between the supercell's own wave vectors, S1 has imaginary modes down to 0.30i THz, which are left out of any sum that meets them. At q = (−1/15, 1/15, 1/15) in the conventional cell's reciprocal axes, interpolation gives 0.30i THz, and a supercell that holds that wave vector gives 0.27 THz. So that mode is an artefact of the interpolation.
In S1 44% of the rms force at 600 K isn't harmonic, so its values at that temperature and above are rough.
No separate long-range electric term is added to the phonons, so the splitting of longitudinal from transverse optical modes is missing at Γ and rough near it.
The values are for a perfect crystal, and assume that the phase survives at each temperature.

Wall time and hardware
The test of anharmonicity, the third-order constants and phono3py's three runs, in the learned potential, for S1 (13 atoms in the cell): 642 s on one H100 and 20 CPU cores, both shared with up to five other calculations.
Three self-consistent points with forces in r²SCAN+rVV10 (VASP, without symmetry), for S1 (26 atoms in the cell): 10 min on 16 CPU cores.


The terms between branches here have Lorentzian lines, which overstate the pairs of modes that lie far apart in frequency. A rough
  test took the modes as damped oscillators instead, with 16 wave vectors, a small supercell and the widths found before. At 300 K
  it lowers the mean conductivity of S1 by 8%, or 13% in the worst direction. So the values with Lorentzians are probably too high
  by about that much, which their bars don't cover.



Further known sources of error: the Lorentzian lines, which overstate the terms between branches.